# A search for the first reaction for S1: BaTi4Ge8

Its self-consistent runs, the preliminary ones and those for corrections included. Energies and band edges depend on the cutoff and k-points, and different programs and functionals share no zero
| Program | Functional | Cutoff (eV) | Cell | Å³/atom | k-points | Energy (eV) | Pressure (GPa) | Largest force (eV/Å) |
| --- | --- | --- | --- | --- | --- | --- | --- | --- |
| VASP | r2scan+rvv10 (spin) | 500 | Ba8Ge16 | 30.294 | 5 | −449.36043 |  | 0.1368 |
| VASP | r2scan+rvv10 | 600 | Ba8Ge16 | 29.812 | 5 | −449.42955 | 0.032 | 0.0044 |
| VASP | r2scan+rvv10 | 600 | Ba8Ge16 | 29.812 | 12 | −449.42167 | 0.514 | 0.0138 |
| VASP | r2scan+rvv10 (spin) | 500 | Ti20Ge16 | 16.005 | 5 | −540.51011 |  | 0.2314 |
| VASP | r2scan+rvv10 | 600 | Ti20Ge16 | 15.833 | 8 | −540.92170 | 0.102 | 0.0179 |
| VASP | r2scan+rvv10 (spin) | 500 | Ti20Ge16 | 15.833 | 16 | −540.55663 |  | 0.0366 |
| VASP | r2scan+rvv10 | 500 | Ti20Ge16 | 15.833 | 16 | −540.55664 |  | 0.0364 |
| VASP | r2scan+rvv10 | 600 | Ti20Ge16 | 15.833 | 24 | −540.88268 | 0.053 | 0.0413 |
| VASP | r2scan+rvv10 (spin) | 500 | Ti10Ge6N2 | 14.239 | 9 | −267.26756 |  | 0.2902 |
| VASP | r2scan+rvv10 | 600 | Ti10Ge6N2 | 14.039 | 9 | −267.50044 | 0.024 | 0.0032 |
| VASP | r2scan+rvv10 (spin) | 500 | Ti10Ge6N2 | 14.039 | 20 | −267.27559 |  | 0.0493 |
| VASP | r2scan+rvv10 | 500 | Ti10Ge6N2 | 14.039 | 20 | −267.27551 |  | 0.0415 |
| VASP | r2scan+rvv10 | 600 | Ti10Ge6N2 | 14.039 | 30 | −267.47293 | 0.055 | 0.0301 |
